# Thermodynamic integration for S1: Na5SbO

Its self-consistent runs, the preliminary ones and those for corrections included. Energies and band edges depend on the cutoff and k-points, and different programs and functionals share no zero
| Program | Functional | Cutoff (eV) | Cell | Å³/atom | k-points | Energy (eV) | Pressure (GPa) | Largest force (eV/Å) |
| --- | --- | --- | --- | --- | --- | --- | --- | --- |
| VASP | r2scan+rvv10 | 600 | Na20Sb4O4 | 21.218 | 8 | −215.75103 | 0.034 | 0.0191 |
| VASP | r2scan+rvv10 | 600 | Na40Sb8O8 | 22.112 | 4 | −427.35323 | −0.393 | 1.2172 |
| VASP | r2scan+rvv10 | 600 | Na20Sb4O4 | 23.480 | 5 | −212.12805 | −0.266 | 1.5835 |
| VASP | r2scan+rvv10 | 600 | Na40Sb8O8 | 23.984 | 4 | −420.44954 | −0.460 | 2.2358 |
| VASP | r2scan+rvv10 | 600 | Na20Sb4O4 | 21.441 | 5 | −214.99026 | 0.074 | 0.8162 |
| VASP | r2scan+rvv10 | 600 | Na40Sb8O8 | 27.738 | 4 | −415.52528 | −1.163 | 2.8381 |
| VASP | r2scan+rvv10 | 600 | Na20Sb4O4 | 23.540 | 5 | −211.92316 | −0.030 | 1.7347 |
| VASP | r2scan+rvv10 | 600 | Na40Sb8O8 | 23.858 | 4 | −423.74676 | −0.851 | 1.9651 |
| VASP | r2scan+rvv10 | 600 | Na20Sb4O4 | 22.725 | 5 | −213.22741 | −0.233 | 2.4736 |
| VASP | r2scan+rvv10 | 600 | Na40Sb8O8 | 25.744 | 4 | −421.51534 | −1.456 | 2.5711 |
| VASP | r2scan+rvv10 | 600 | Na20Sb4O4 | 22.616 | 5 | −213.56233 | −0.724 | 1.8468 |
| VASP | r2scan+rvv10 | 600 | Na40Sb8O8 | 21.828 | 4 | −429.80108 | −0.345 | 1.0648 |
| VASP | r2scan+rvv10 | 600 | Na20Sb4O4 | 21.581 | 5 | −214.53130 | −0.096 | 1.0643 |
| VASP | r2scan+rvv10 | 600 | Na40Sb8O8 | 29.011 | 4 | −412.70093 | −1.278 | 2.6472 |
